# Thermal conductivity of the lattice: Ta4Se3O19, polymorph S10

The nominal charges in Ta4Se3O19 are Ta +5, Se +6 and O -2.

Thermal conductivity of the lattice of polymorph S10, from three-phonon and isotope scattering in the learned potential (phono3py, relaxation times, with the terms between branches)
| T (K) | Mean over directions (W/(m K)) | Share from coherence between branches |
| --- | --- | --- |
| 100 | 1.14 | 43% |
| 200 | 1.15 | 67% |
| 300 | 1.21 | 75% |
| 600 | 1.30 | 86% |
| 900 | 1.34 | 90% |

At 300 K, in W/(m K)
| Mean | Error bar | Along a | Along b | Along c | Mean with 30 nm grains |
| --- | --- | --- | --- | --- | --- |
| 1.2 | ±0.3 | 1.27 | 1.17 | 1.22 | 1.19 |

Sources of the error bar of S10, added in quadrature
| Source | Arithmetic | Change (W/(m K)) |
| --- | --- | --- |
| Mesh, carried on to an endless one | (1.209 − 1.121)/(∛(80/36) − 1) | 0.289 |
| Range of the constants | 1.095 − 1.121 | −0.026 |

Diffusivity κ/C and effusivity √(κC) of S10, from the mean conductivity and the harmonic heat capacity
| T (K) | κ (W/(m K)) | C (MJ/(m³ K)) | Diffusivity (mm²/s) | Effusivity (W √s/(m² K)) |
| --- | --- | --- | --- | --- |
| 100 | 1.14 | 1.05 | 1.09 | 1100 |
| 300 | 1.21 | 2.16 | 0.560 | 1620 |
| 600 | 1.30 | 2.63 | 0.495 | 1850 |

The modes of S10 at 300 K, with medians weighted by the heat carried as particles
| Median frequency (THz) | Speed (km/s) | Lifetime (ps) | Mean free path (nm) |
| --- | --- | --- | --- |
| 2.2 | 2.14 | 0.59 | 1.1 |

Anharmonicity of S10
| T (K) | Width ÷ frequency, capped at 100%, mean by heat capacity | Heat capacity in overdamped modes | Anharmonic share of the rms force |
| --- | --- | --- | --- |
| 100 | 3.5% | 0.0% | 52% |
| 300 | 8.3% | 0.0% | 66% |
| 600 | 14.9% | 0.3% | 99% |

Limits and warnings
The bar is the mean's alone, and covers the mesh and the range of the third-order constants, but those constants weren't tested against DFT for S10. It doesn't cover the harmonic supercell's size, four-phonon scattering, the shift of frequencies with temperature or defects, which may matter more. The values along a, b and c understate the anisotropy: on the same mesh the principal values of S10 at 300 K are 0.752, 1.28 and 1.60 W/(m K).
In S10 the modes' widths at 300 K average 8% of their frequencies, counting none as over 100%, and modes wider than their frequency hold 0.0% of the heat capacity. The theory takes the widths to be small, so the value is far rougher than its bar.
With the force constants interpolated between the supercell's own wave vectors, S10 has imaginary modes down to 1.09i THz, which are left out of any sum that meets them. At q = (0, 1/2, 1/2) in the conventional cell's reciprocal axes, interpolation gives 0.83i THz, and a supercell that holds that wave vector gives 0.77i THz. So the structure may distort when cold, and values that hang on the lowest modes are unsure.
The potential has no spins, so magnetic order, its heat capacity and its coupling to the lattice are left out.
In S10 52% of the rms force at 100 K isn't harmonic, so its values at that temperature and above are rough.
No separate long-range electric term is added to the phonons, so the splitting of longitudinal from transverse optical modes is missing at Γ and rough near it.
The values are for a perfect crystal, and assume that the phase survives at each temperature.

Wall time and hardware
The test of anharmonicity, the third-order constants and phono3py's three runs, in the learned potential, for S10 (52 atoms in the cell): 1,454 s on one H100 and 20 CPU cores, both shared with up to five other calculations.


